# Searches of neighbouring compositions: Si4SnPbO12

DFT here is VASP in r²SCAN+rVV10. “The potential” is a learned interatomic potential.

The lowest states of the two searches for Si5SnPbO14, in the potential:
group  atoms  Å³/atom  meV/atom
P1        21    13.05       0.0
P1        21    13.10       3.0
P1        21    13.12       4.7
P1        21    13.16       4.9
P1        21    13.32       5.0
P1        21    12.98       5.3
P1        21    13.29       8.6
P1        21    13.16       9.9
P1        21    13.60      10.5
P1        63    13.60      10.6
P1        21    13.30      10.8
P1        21    13.51      12.9

The lowest of them:
P1; a 4.928, b 5.026, c 12.746, α 82.1, β 83.0, γ 61.4
Si 0.558 0.954 0.785
Si 0.482 0.443 0.927
Si 0.644 0.524 0.502
Si 0.114 0.974 0.643
Si 0.366 0.193 0.216
Sn 0.023 0.935 0.088
Pb 0.079 0.780 0.353
O 0.371 0.666 0.593
O 0.290 0.107 0.701
O 0.317 0.068 0.115
O 0.189 0.129 0.324
O 0.885 0.900 0.726
O 0.459 0.174 0.878
O 0.741 0.030 0.224
O 0.765 0.777 0.467
O 0.591 0.626 0.832
O 0.721 0.314 0.019
O 0.509 0.461 0.404
O 0.926 0.211 0.547
O 0.141 0.676 0.975
O 0.236 0.562 0.205
Si has 4 O at 1.60–1.64 Å; Sn has 5 O at 1.92–2.14 Å; Pb has 5 O at 1.99–2.26 Å.

The lowest states of the two searches for Si3SnPbO10, in the potential:
group  atoms  Å³/atom  meV/atom
P-1       30     9.47       0.0
C2/c      30     9.47       0.9
P1        30    14.41       1.0
C2        15     9.47       1.5
P1        60    14.49      12.0
P1        30    14.67      13.7
P1        30    14.24      16.4
P1        30    14.51      19.7
P1        30    14.77      21.0
P1        30    14.57      22.9
P1        30    14.97      31.0
P1        60    14.53      37.1

The lowest of them:
P-1; a 4.468, b 7.265, c 9.235, α 71.5, β 89.1, γ 89.7
Si 2i 0.000 0.501 0.243
Si 2i 0.002 0.108 0.345
Si 2i 0.002 0.894 0.149
Sn 2i 0.501 0.276 0.056
Pb 2i 0.501 0.727 0.443
O 2i 0.227 0.073 0.198
O 2i 0.793 0.300 0.223
O 2i 0.781 0.067 0.513
O 2i 0.791 0.702 0.123
O 2i 0.738 0.500 0.909
O 2i 0.199 0.302 0.367
O 2i 0.788 0.932 0.297
O 2i 0.800 0.301 0.732
O 2i 0.780 0.074 0.015
O 2i 0.746 0.500 0.401
Si has 6 O at 1.74–1.83 Å; Sn has 6 O at 2.03–2.09 Å; Pb has 6 O at 2.08–2.18 Å.

The lowest states of the two searches for Si6SnPb2O18, in the potential:
group  atoms  Å³/atom  meV/atom
C2/m      54     9.24       0.0
C2/m      54     9.24       0.0
P21/m     54     9.24       0.7
C2/m      54     9.24       1.1
R-3m      27     9.24       1.9
R-3m      27     9.24       1.9
R-3m      27     9.24       2.9
R-3m      27     9.24       2.9
C2/c      54    12.26       3.1
C2/c      54    12.26       3.1
C2        54    12.25       3.2
C2        54    12.26       3.3

The lowest of them:
C2/m; a 16.542, b 8.068, c 8.854, α 90.0, β 122.4, γ 90.0
Si 4g 0.000 0.334 0.000
Si 4h 0.000 0.334 0.500
Si 8j 0.333 0.667 0.337
Si 8j 0.333 0.667 0.829
Sn 4i 0.335 0.000 0.585
Pb 4i 0.003 0.000 0.753
Pb 4i 0.168 0.500 0.918
O 4i 0.214 0.000 0.327
O 4i 0.454 0.000 0.845
O 4i 0.125 0.000 0.020
O 4i 0.378 0.500 0.488
O 8j 0.439 0.684 0.829
O 8j 0.226 0.679 0.339
O 8j 0.394 0.819 0.506
O 8j 0.105 0.314 0.997
O 8j 0.438 0.687 0.332
O 8j 0.271 0.814 0.166
O 4i 0.044 0.500 0.652
O 4i 0.291 0.500 0.184
Si has 6 O at 1.75–1.79 Å; Sn has 6 O at 2.07–2.09 Å; Pb has 6 O at 2.14–2.15 Å.

The lowest states of the two searches for Si6Sn2PbO18, in the potential:
group  atoms  Å³/atom  meV/atom
P-1       54    12.07       0.0
C2/c      54    12.08       0.0
C2/c      54    12.08       0.0
C2/c      54    12.07       0.4
C2/c      54    12.07       0.4
C2        54    12.07       0.5
C2        54    12.07       0.5
C2        54    12.07       0.6
C2/m      54     9.07       4.8
C2/m      54     9.07       4.8
P21/m     54     9.07       5.3
R-3m      27     9.07       6.6

The lowest of them:
P-1; a 8.919, b 9.380, c 9.444, α 71.9, β 61.8, γ 90.0
Si 2i 0.070 0.458 0.692
Si 2i 0.930 0.708 0.973
Si 2i 0.267 0.879 0.641
Si 2i 0.403 0.623 0.360
Si 2i 0.411 0.788 0.023
Si 2i 0.261 0.047 0.312
Sn 2i 0.693 0.582 0.832
Sn 2i 0.641 0.749 0.499
Pb 2i 0.035 0.917 0.167
O 2i 0.894 0.501 0.700
O 2i 0.765 0.660 0.964
O 2i 0.439 0.827 0.636
O 2i 0.571 0.668 0.367
O 2i 0.111 0.301 0.643
O 2i 0.916 0.865 0.022
O 2i 0.946 0.580 0.122
O 2i 0.233 0.589 0.545
O 2i 0.387 0.752 0.211
O 2i 0.101 0.751 0.787
O 2i 0.410 0.463 0.317
O 2i 0.233 0.040 0.682
O 2i 0.240 0.834 0.019
O 2i 0.085 0.999 0.318
O 2i 0.445 0.628 0.982
O 2i 0.257 0.208 0.352
O 2i 0.286 0.917 0.453
O 2i 0.578 0.916 0.879
Si has 4 O at 1.59–1.67 Å; Sn has 6 O at 1.96–2.13 Å; Pb has 6 O at 2.03–2.25 Å.

The lowest states of the two searches for Si7SnPb2O20, in the potential:
group  atoms  Å³/atom  meV/atom
P-1       60    13.16       0.0
P1        30    13.07       5.0
P1        60    12.94       6.0
P1        60    12.94       8.1
P1        60    13.00       8.6
P1        60    12.98       8.8
P-1       60    12.84       9.4
P1        60    12.96       9.6
P1        60    12.97      14.5
P1        60    13.07      16.6
P1        60    13.04      17.4
P1        60    13.08      17.9

The lowest of them:
P-1; a 7.526, b 9.510, c 12.562, α 76.5, β 73.8, γ 67.5
Si 2i 0.141 0.497 0.828
Si 2i 0.407 0.980 0.729
Si 2i 0.832 0.994 0.672
Si 2i 0.504 0.732 0.586
Si 2i 0.879 0.254 0.470
Si 2i 0.492 0.248 0.055
Si 2i 0.898 0.749 0.972
Sn 2i 0.612 0.463 0.812
Pb 2i 0.952 0.113 0.866
Pb 2i 0.089 0.366 0.618
O 2i 0.918 0.485 0.289
O 2i 0.373 0.432 0.818
O 2i 0.599 0.028 0.696
O 2i 0.945 0.833 0.624
O 2i 0.210 0.131 0.749
O 2i 0.625 0.604 0.671
O 2i 0.860 0.314 0.745
O 2i 0.350 0.239 0.533
O 2i 0.669 0.314 0.437
O 2i 0.078 0.604 0.501
O 2i 0.660 0.260 0.941
O 2i 0.623 0.582 0.913
O 2i 0.397 0.894 0.636
O 2i 0.055 0.373 0.917
O 2i 0.883 0.132 0.584
O 2i 0.894 0.978 0.788
O 2i 0.957 0.335 0.133
O 2i 0.603 0.130 0.150
O 2i 0.668 0.810 0.967
O 2i 0.049 0.108 0.009
Si has 4 O at 1.59–1.65 Å; Sn has 5 O at 1.91–2.19 Å; Pb has 5 or 6 O at 2.02–2.38 Å.

The lowest states of the two searches for Si7Sn2PbO20, in the potential:
group  atoms  Å³/atom  meV/atom
P1        60    12.58       0.0
P1        60    12.57       2.3
P1        30    13.25      12.3
P1        60    12.47      15.0
P1        60    12.52      16.2
P1        60    12.30      16.6
P-1       60    12.30      16.7
P1        30    13.34      18.9
P1        60    13.28      22.1
P1        30    13.60      23.8
P1        60    13.29      24.7
P1        60    14.58      25.2

The lowest of them:
P1; a 7.511, b 9.985, c 10.655, α 91.1, β 90.6, γ 109.1
Si 0.551 0.021 0.256
Si 0.614 0.290 0.418
Si 0.970 0.588 0.200
Si 0.581 0.535 0.253
Si 0.638 0.277 0.919
Si 0.033 0.426 0.863
Si 0.626 0.776 0.919
Si 0.301 0.809 0.070
Si 0.587 0.511 0.756
Si 0.988 0.644 0.708
Si 0.554 0.004 0.761
Si 0.324 0.594 0.569
Si 0.629 0.799 0.422
Si 0.017 0.832 0.368
Sn 0.934 0.019 0.114
Sn 0.278 0.303 0.057
Sn 0.092 0.958 0.843
Sn 0.903 0.192 0.610
Pb 0.093 0.342 0.343
Pb 0.259 0.080 0.563
O 0.772 0.547 0.669
O 0.841 0.878 0.964
O 0.713 0.067 0.152
O 0.826 0.294 0.462
O 0.969 0.427 0.215
O 0.618 0.947 0.373
O 0.521 0.164 0.314
O 0.116 0.200 0.199
O 0.573 0.685 0.307
O 0.645 0.125 0.867
O 0.552 0.355 0.813
O 0.627 0.441 0.363
O 0.756 0.573 0.156
O 0.504 0.255 0.038
O 0.377 0.451 0.192
O 0.854 0.365 0.955
O 0.361 0.914 0.193
O 0.485 0.257 0.542
O 0.404 0.521 0.682
O 0.483 0.763 0.033
O 0.564 0.854 0.803
O 0.220 0.418 0.931
O 0.127 0.670 0.103
O 0.632 0.624 0.874
O 0.101 0.115 0.972
O 0.285 0.488 0.449
O 0.137 0.632 0.604
O 0.246 0.893 0.960
O 0.339 0.001 0.732
O 0.054 0.590 0.837
O 0.981 0.801 0.728
O 0.489 0.740 0.536
O 0.982 0.348 0.727
O 0.019 0.673 0.335
O 0.976 0.893 0.235
O 0.058 0.086 0.701
O 0.077 0.178 0.472
O 0.847 0.827 0.463
O 0.661 0.049 0.630
O 0.215 0.919 0.438
Si has 4 O at 1.59–1.66 Å; Sn has 5 or 6 O at 1.91–2.22 Å; Pb has 5 O at 2.00–2.30 Å.
